# Local structure and the atoms' vibrations: La2CeZn3Pb3Br21, polymorph S556

The nominal charges in La2CeZn3Pb3Br21 are La +3, Ce +3, Zn +2, Pb +2 and Br -1.

Local structure and the atoms' vibrations of polymorph S556: near contacts, from the learned potential's harmonic phonons
| Pair | Contacts in the primitive cell | Mean length (Å) | Static variance (Å²) | Thermal σ² at 20 K (Å²) | At 300 K | Range of lengths (Å) | Range of σ² at 300 K |
| --- | --- | --- | --- | --- | --- | --- | --- |
| Zn–Br | 24 | 2.425 | 0.0021 | 0.0024 | 0.0060 | 2.348 to 2.503 | 0.0039 to 0.0091 |
| La–Br | 32 | 3.071 | 0.0122 | 0.0028 | 0.0117 | 2.893 to 3.350 | 0.0063 to 0.0385 |
| Ce–Br from 2.92 Å | 14 | 2.998 | 0.0065 | 0.0025 | 0.0092 | 2.921 to 3.131 | 0.0073 to 0.0124 |
| Ce–Br from 3.46 Å | 2 | 3.486 | 0.0009 | 0.0077 | 0.0712 | 3.457 to 3.516 | 0.0651 to 0.0773 |
| Pb–Br | 46 | 3.138 | 0.0399 | 0.0037 | 0.0236 | 2.818 to 3.627 | 0.0073 to 0.0785 |

The atoms' vibrations in S556, where β is the reduced partition function ratio for a nominal isotope one unit heavier than the element's mean mass
| Element | Kinetic energy at 300 K (meV) | Mean force constant (N/m) | 1000 ln β per mass unit at 300 K | At 600 K |
| --- | --- | --- | --- | --- |
| Zn | 40.79 | 106 | 1.18 | 0.30 |
| Br | 39.75 | 62 | 0.47 | 0.12 |
| La | 39.80 | 114 | 0.28 | 0.07 |
| Ce | 39.78 | 112 | 0.27 | 0.07 |
| Pb | 39.12 | 57 | 0.06 | 0.02 |

Limits and warnings
The motion is harmonic, so the peaks are symmetric. These values have no error bar of their own.
With the force constants interpolated between the supercell's own wave vectors, S556 has imaginary modes down to 0.14i THz, which are left out of any sum that meets them. At q = (0, 0, 1/4) in the conventional cell's reciprocal axes, interpolation gives 0.14i THz, and a supercell that holds that wave vector gives 0.21 THz. So that mode is an artefact of the interpolation.
The potential has no spins, so magnetic order, its heat capacity and its coupling to the lattice are left out.
In S556 44% of the rms force at 600 K isn't harmonic, so its values at that temperature and above are rough.
For Ce in S556 59% of the rms force isn't harmonic at 300 K, so that element's motion is rough from there.
No separate long-range electric term is added to the phonons, so the splitting of longitudinal from transverse optical modes is missing at Γ and rough near it.
The Pb–Br shell has no clear end, as the next distance after 3.627 Å is 3.810 Å.

Wall time and hardware
The phonons, the pair distributions and the neutron spectra together, in the learned potential, for S556 (60 atoms in the cell): 39 s on one H100 and 20 CPU cores, both shared with up to five other calculations.
